# A search for the first reaction for F2-1: Be6Si2SeCl24

Its self-consistent runs, the preliminary ones and those for corrections included. Energies and band edges depend on the cutoff and k-points, and different programs and functionals share no zero
| Program | Functional | Cutoff (eV) | Cell | Å³/atom | k-points | Energy (eV) | Pressure (GPa) | Largest force (eV/Å) |
| --- | --- | --- | --- | --- | --- | --- | --- | --- |
| VASP | r2scan+rvv10 (spin) | 500 | Be16Cl32 | 22.928 | 3 | −333.86144 |  | 0.0519 |
| VASP | r2scan+rvv10 | 600 | Be16Cl32 | 20.643 | 3 | −334.30122 | 0.038 | 0.0024 |
| VASP | r2scan+rvv10 | 600 | Be16Cl32 | 20.643 | 6 | −334.31531 | 0.113 | 0.0028 |
| VASP | r2scan+rvv10 (spin) | 500 | Se8Cl32 | 31.224 | 4 | −316.50880 |  | 0.1427 |
| VASP | r2scan+rvv10 | 600 | Se8Cl32 | 26.306 | 2 | −317.31227 | 0.032 | 0.0121 |
| VASP | r2scan+rvv10 | 600 | Se8Cl32 | 26.267 | 3 | −317.32435 | 0.002 | 0.0091 |
| VASP | r2scan+rvv10 | 600 | Se8Cl32 | 26.267 | 9 | −317.32705 | 0.081 | 0.0103 |
| VASP | r2scan+rvv10 (spin) | 500 | Si4Cl16 | 35.023 | 6 | −155.75667 |  | 0.0757 |
| VASP | r2scan+rvv10 | 600 | Si4Cl16 | 27.500 | 4 | −156.29108 | −0.043 | 0.0115 |
| VASP | r2scan+rvv10 | 600 | Si4Cl16 | 27.277 | 5 | −156.29468 | 0.009 | 0.0016 |
| VASP | r2scan+rvv10 | 600 | Si4Cl16 | 27.277 | 15 | −156.29579 | 0.082 | 0.0023 |
| VASP | r2scan+rvv10 (spin) | 500 | Li1F3 | 11.121 | 16 | −18.66044 |  | 0.1410 |
| VASP | r2scan+rvv10 | 600 | Li1F3 | 10.552 | 10 | −18.66718 | −0.050 | 0.0017 |
| VASP | r2scan+rvv10 | 600 | Li1F3 | 10.552 | 58 | −18.66886 | −0.058 | 0.0030 |
| VASP | r2scan+rvv10 (spin) | 500 | Li4F3 | 9.620 | 14 | −43.44792 |  | 0.6226 |
| VASP | r2scan+rvv10 | 600 | Li4F3 | 9.490 | 20 | −43.52437 | −0.055 | 0.0113 |
| VASP | r2scan+rvv10 | 600 | Li4F3 | 9.490 | 88 | −43.51626 | −0.279 | 0.0108 |
| VASP | r2scan+rvv10 (spin) | 500 | Li1F1 | 8.176 | 20 | −13.27824 |  | 0.0000 |
| VASP | r2scan+rvv10 | 600 | Li1F1 | 7.865 | 16 | −13.28396 | 0.098 | 0.0000 |
| VASP | r2scan+rvv10 | 600 | Li1F1 | 7.865 | 56 | −13.28395 | −0.220 | 0.0000 |
| VASP | r2scan+rvv10 (spin) | 500 | Li2F2 | 9.887 | 21 | −26.37301 |  | 0.0096 |
| VASP | r2scan+rvv10 | 600 | Li2F2 | 9.807 | 15 | −26.37538 | 0.015 | 0.0049 |
| VASP | r2scan+rvv10 | 600 | Li2F2 | 9.807 | 56 | −26.37534 | −0.107 | 0.0024 |
| VASP | r2scan+rvv10 (spin) | 500 | Li1F1 | 8.054 | 20 | −12.66042 |  | 0.0000 |
| VASP | r2scan+rvv10 | 600 | Li1F1 | 7.894 | 19 | −12.66759 | 0.078 | 0.0000 |
| VASP | r2scan+rvv10 | 600 | Li1F1 | 7.894 | 60 | −12.66755 | 0.007 | 0.0000 |
| VASP | r2scan+rvv10 (spin) | 500 | Be3F6 | 10.979 | 13 | −61.48928 |  | 0.0410 |
| VASP | r2scan+rvv10 | 600 | Be3F6 | 10.496 | 7 | −61.50010 | 0.068 | 0.0113 |
| VASP | r2scan+rvv10 | 600 | Be3F6 | 10.496 | 38 | −61.50019 | 0.062 | 0.0113 |
| VASP | r2scan+rvv10 (spin) | 500 | Li8Be4Cl16 | 19.029 | 6 | −196.06987 |  | 0.0769 |
| VASP | r2scan+rvv10 | 600 | Li8Be4Cl16 | 18.363 | 5 | −196.19208 | 0.017 | 0.0181 |
| VASP | r2scan+rvv10 | 600 | Li8Be4Cl16 | 18.363 | 16 | −196.19227 | 0.112 | 0.0179 |
